# A search under pressure: Al5Bi2Cl21

DFT here is VASP in r²SCAN+rVV10.

P3 at 15 GPa, as DFT relaxed it:
P-1; a 5.425, b 5.959, c 17.229, α 89.9, β 86.0, γ 63.0
Al 2i 0.321 0.288 0.768
Al 2i 0.356 0.350 0.368
Al 1b 0.000 0.000 0.500
Bi 2i 0.667 0.788 0.900
Cl 2i 0.856 0.510 0.746
Cl 2i 0.420 0.419 0.654
Cl 2i 0.000 0.676 0.433
Cl 2i 0.279 0.606 0.844
Cl 2i 0.754 0.056 0.787
Cl 2i 0.172 0.142 0.869
Cl 2i 0.551 0.230 0.481
Cl 2i 0.122 0.125 0.387
Cl 2i 0.678 0.165 0.974
Cl 2i 0.302 0.965 0.699
Cl 1c 0.000 0.500 0.000
Al has 6 Cl at 2.17–2.32 Å; Bi has 8 Cl at 2.60–3.07 Å.

VASP's OSZICAR for P3 at 15 GPa, and the stress from its OUTCAR, to which the script adds a correction for the finite basis (the Pulay stress):
       N       E                     dE             d eps       ncg     rms          rms(c)
DAV:   1    -0.308815560997E+03   -0.30882E+03   -0.58679E+00  7864   0.108E+01    0.438E+00
DAV:   2    -0.308827584952E+03   -0.12024E-01   -0.49003E-01 11128   0.307E+00    0.344E+00
DAV:   3    -0.308817762123E+03    0.98228E-02   -0.87188E-02 11064   0.131E+00    0.979E-01
DAV:   4    -0.308820593688E+03   -0.28316E-02   -0.32090E-02  8720   0.544E-01    0.395E-01
DAV:   5    -0.308820304859E+03    0.28883E-03   -0.26843E-03 11152   0.249E-01    0.246E-01
DAV:   6    -0.308820030683E+03    0.27418E-03   -0.11065E-03  9960   0.103E-01    0.115E-01
DAV:   7    -0.308820104806E+03   -0.74123E-04   -0.43207E-04 10472   0.622E-02    0.642E-02
DAV:   8    -0.308820085056E+03    0.19750E-04   -0.37583E-05  7560   0.227E-02    0.580E-02
DAV:   9    -0.308820089484E+03   -0.44288E-05   -0.98450E-06  4984   0.156E-02
   1 F= -.30882009E+03 E0= -.30882009E+03  d E =-.835970E-32
  in kB     148.77808   148.73514   148.62697    -0.02137     0.02582     0.01816
  external pressure =      148.71 kB  Pullay stress =        0.00 kB

S931 at 15 GPa, as DFT relaxed it:
P1; a 6.104, b 8.321, c 10.269, α 82.3, β 76.2, γ 85.2
Al 0.808 0.150 0.928
Al 0.971 0.566 0.823
Al 0.451 0.989 0.467
Al 0.218 0.286 0.190
Al 0.213 0.257 0.647
Bi 0.456 0.808 0.063
Bi 0.640 0.597 0.463
Cl 0.938 0.353 0.016
Cl 0.758 0.974 0.109
Cl 0.149 0.040 0.170
Cl 0.949 0.701 0.632
Cl 0.602 0.602 0.894
Cl 0.842 0.341 0.726
Cl 0.328 0.804 0.365
Cl 0.430 0.801 0.647
Cl 0.805 0.890 0.393
Cl 0.213 0.549 0.182
Cl 0.910 0.302 0.348
Cl 0.464 0.271 0.987
Cl 0.683 0.974 0.824
Cl 0.079 0.733 0.932
Cl 0.172 0.082 0.841
Cl 0.251 0.449 0.472
Cl 0.318 0.448 0.752
Cl 0.567 0.168 0.582
Cl 0.090 0.068 0.552
Cl 0.489 0.200 0.295
Cl 0.705 0.600 0.201
Al has 5 or 6 Cl at 2.13–2.50 Å; Bi has 7 Cl at 2.56–3.09 Å (and, on one site, the next at 3.08).

VASP's OSZICAR for S931 at 15 GPa, and the stress from its OUTCAR, to which the script adds a correction for the finite basis (the Pulay stress):
       N       E                     dE             d eps       ncg     rms          rms(c)
DAV:   1    -0.307505357944E+03   -0.30751E+03   -0.58357E+00  5736   0.106E+01    0.428E+00
DAV:   2    -0.307513685381E+03   -0.83274E-02   -0.47681E-01  8288   0.308E+00    0.345E+00
DAV:   3    -0.307507591022E+03    0.60944E-02   -0.10407E-01  8040   0.125E+00    0.932E-01
DAV:   4    -0.307508436685E+03   -0.84566E-03   -0.29399E-02  7024   0.601E-01    0.454E-01
DAV:   5    -0.307508281877E+03    0.15481E-03   -0.28437E-03  7392   0.198E-01    0.280E-01
DAV:   6    -0.307508184342E+03    0.97535E-04   -0.87879E-04  7520   0.105E-01    0.120E-01
DAV:   7    -0.307508245290E+03   -0.60948E-04   -0.25357E-04  7784   0.551E-02    0.558E-02
DAV:   8    -0.307508224208E+03    0.21081E-04   -0.21914E-05  4616   0.181E-02    0.401E-02
DAV:   9    -0.307508239822E+03   -0.15614E-04   -0.25400E-05  4896   0.203E-02    0.117E-02
DAV:  10    -0.307508237508E+03    0.23142E-05   -0.64149E-06  3632   0.172E-02
   1 F= -.30750824E+03 E0= -.30750824E+03  d E =-.170176E-19
  in kB     147.31602   146.99351   146.98062    -0.32628    -0.39332     0.14411
  external pressure =      147.10 kB  Pullay stress =        0.00 kB

S530 at 15 GPa, as DFT relaxed it:
P1; a 5.554, b 6.517, c 15.288, α 100.1, β 95.7, γ 107.0
Al 0.474 0.349 0.522
Al 0.885 0.656 0.368
Al 0.554 0.765 0.692
Al 0.310 0.637 0.061
Al 0.723 0.435 0.968
Bi 0.397 0.028 0.278
Bi 0.175 0.184 0.784
Cl 0.746 0.696 0.489
Cl 0.810 0.858 0.283
Cl 0.238 0.293 0.392
Cl 0.010 0.769 0.004
Cl 0.807 0.388 0.825
Cl 0.238 0.775 0.760
Cl 0.811 0.899 0.832
Cl 0.428 0.594 0.915
Cl 0.600 0.478 0.101
Cl 0.758 0.048 0.650
Cl 0.152 0.153 0.172
Cl 0.743 0.198 0.470
Cl 0.251 0.580 0.574
Cl 0.733 0.514 0.657
Cl 0.280 0.780 0.408
Cl 0.250 0.098 0.588
Cl 0.184 0.620 0.190
Cl 0.012 0.287 0.008
Cl 0.585 0.964 0.101
Cl 0.414 0.110 0.929
Cl 0.795 0.358 0.275
Al has 4 to 6 Cl at 2.08–2.49 Å; Bi has 6 or 7 Cl at 2.41–3.03 Å (and, on one site, the next at 3.00).

VASP's OSZICAR for S530 at 15 GPa, and the stress from its OUTCAR, to which the script adds a correction for the finite basis (the Pulay stress):
       N       E                     dE             d eps       ncg     rms          rms(c)
DAV:   1    -0.308224529979E+03   -0.30822E+03   -0.56565E+00  6696   0.104E+01    0.437E+00
DAV:   2    -0.308238880975E+03   -0.14351E-01   -0.48898E-01  9488   0.313E+00    0.356E+00
DAV:   3    -0.308232694014E+03    0.61870E-02   -0.86937E-02  9440   0.127E+00    0.102E+00
DAV:   4    -0.308234452305E+03   -0.17583E-02   -0.26225E-02  8184   0.556E-01    0.431E-01
DAV:   5    -0.308234250510E+03    0.20180E-03   -0.25405E-03  9216   0.193E-01    0.288E-01
DAV:   6    -0.308234120305E+03    0.13021E-03   -0.82775E-04  7872   0.863E-02    0.135E-01
DAV:   7    -0.308234172244E+03   -0.51940E-04   -0.34269E-04  9520   0.697E-02    0.697E-02
DAV:   8    -0.308234155091E+03    0.17154E-04   -0.45991E-05  6616   0.227E-02    0.528E-02
DAV:   9    -0.308234158596E+03   -0.35053E-05   -0.97178E-06  4224   0.159E-02
   1 F= -.30823416E+03 E0= -.30823416E+03  d E =-.314530-162
  in kB     148.49441   145.63127   148.75383     0.82223    -0.08561     0.05008
  external pressure =      147.63 kB  Pullay stress =        0.00 kB

BiCl3 at 15 GPa, as DFT relaxed it:
Pnma; a 7.044, b 8.250, c 5.528, α 90.0, β 90.0, γ 90.0
Bi 4c 0.109 0.750 0.043
Cl 8d 0.815 0.943 0.134
Cl 4c 0.525 0.250 0.104
Bi has 8 Cl at 2.60–2.80 Å.

VASP's OSZICAR for BiCl3 at 15 GPa, and the stress from its OUTCAR, to which the script adds a correction for the finite basis (the Pulay stress):
       N       E                     dE             d eps       ncg     rms          rms(c)
DAV:   1    -0.316575230426E+03   -0.31658E+03   -0.29191E+00  4640   0.121E+01    0.249E+00
DAV:   2    -0.316554307219E+03    0.20923E-01   -0.22282E-01  5640   0.298E+00    0.172E+00
DAV:   3    -0.316551791584E+03    0.25156E-02   -0.84028E-02  5448   0.149E+00    0.474E-01
DAV:   4    -0.316550005058E+03    0.17865E-02   -0.12782E-02  5456   0.747E-01    0.293E-01
DAV:   5    -0.316550042789E+03   -0.37731E-04   -0.17224E-03  5296   0.214E-01    0.664E-02
DAV:   6    -0.316550055556E+03   -0.12768E-04   -0.98880E-05  5352   0.683E-02    0.299E-02
DAV:   7    -0.316550058792E+03   -0.32354E-05   -0.71335E-06  2920   0.174E-02
   1 F= -.31655006E+03 E0= -.31655006E+03  d E =-.193623E-50
  in kB     147.47951   147.10519   148.36987     0.00000     0.00000     0.00000
  external pressure =      147.65 kB  Pullay stress =        0.00 kB

AlCl3 at 15 GPa, as DFT relaxed it:
R-3; a 5.522, b 5.522, c 15.283, α 90.0, β 90.0, γ 120.0
Al 6c 0.000 0.000 0.166
Cl 18f 0.335 0.332 0.082
Al has 6 Cl at 2.25 Å.

VASP's OSZICAR for AlCl3 at 15 GPa, and the stress from its OUTCAR, to which the script adds a correction for the finite basis (the Pulay stress):
       N       E                     dE             d eps       ncg     rms          rms(c)
DAV:   1    -0.611600641820E+02   -0.61160E+02   -0.17383E+00  6608   0.795E+00    0.293E+00
DAV:   2    -0.611620847781E+02   -0.20206E-02   -0.56713E-02  7384   0.124E+00    0.204E+00
DAV:   3    -0.611615624964E+02    0.52228E-03   -0.13701E-02  7520   0.543E-01    0.381E-01
DAV:   4    -0.611616924343E+02   -0.12994E-03   -0.94004E-04  7816   0.139E-01    0.102E-01
DAV:   5    -0.611617058843E+02   -0.13450E-04   -0.18071E-04  7368   0.561E-02    0.332E-02
DAV:   6    -0.611616971793E+02    0.87050E-05   -0.21105E-05  7696   0.201E-02    0.229E-02
DAV:   7    -0.611617124388E+02   -0.15260E-04   -0.16725E-06  4680   0.779E-03    0.684E-03
DAV:   8    -0.611617096608E+02    0.27780E-05   -0.29450E-07  4816   0.281E-03    0.280E-03
DAV:   9    -0.611617107186E+02   -0.10578E-05   -0.75105E-08  4648   0.165E-03
   1 F= -.61161711E+02 E0= -.61161711E+02  d E =-.109563E-27
  in kB     147.45266   147.45266   147.32003     0.00000    -0.00000    -0.00000
  external pressure =      147.41 kB  Pullay stress =        0.00 kB

Further known sources of error: forms, sites, paths or phases that the search missed.
